# Searches of neighbouring compositions: Dy3Au4F13

DFT here is VASP in r²SCAN+rVV10. “The potential” is a learned interatomic potential.

The lowest states of the two searches for Dy4Au5F17, in the potential:
group  atoms  Å³/atom  meV/atom
P-1       52    14.28       0.0
P1        26    13.81       1.5
P1        26    14.48       6.0
P1        52    14.53       8.3
P-1       52    13.94       8.3
P1        52    14.25       8.6
P-1       52    14.80      10.2
P1        52    15.39      10.3
P1        52    14.31      10.7
P1        52    14.01      11.6
P-1       52    15.35      11.9
P1        52    13.94      12.4

The lowest of them:
P-1; a 7.081, b 8.020, c 13.395, α 81.1, β 86.8, γ 81.4
Dy 2i 0.627 0.665 0.313
Dy 2i 0.106 0.657 0.403
Dy 2i 0.347 0.858 0.589
Dy 2i 0.156 0.180 0.302
Au 2i 0.629 0.306 0.123
Au 2i 0.324 0.983 0.941
Au 2i 0.986 0.178 0.037
Au 2i 0.750 0.206 0.888
Au 2i 0.255 0.517 0.038
F 2i 0.560 0.874 0.183
F 2i 0.619 0.533 0.178
F 2i 0.647 0.933 0.559
F 2i 0.833 0.550 0.451
F 2i 0.274 0.261 0.991
F 2i 0.296 0.112 0.630
F 2i 0.602 0.275 0.558
F 2i 0.689 0.315 0.733
F 2i 0.928 0.672 0.268
F 2i 0.563 0.413 0.374
F 2i 0.524 0.814 0.737
F 2i 0.920 0.070 0.645
F 2i 0.133 0.377 0.164
F 2i 0.188 0.042 0.166
F 2i 0.815 0.595 0.637
F 2i 0.064 0.797 0.544
F 2i 0.154 0.793 0.724
Dy has 8 F at 2.13–2.52 Å; Au has 2 F at 2.05–2.40 Å; Au–Au contacts of 2.56–2.57 Å.

The lowest states of the two searches for Dy2Au3F9, in the potential:
group  atoms  Å³/atom  meV/atom
P-1       28    13.53       0.0
P-1       56    13.84      13.3
P-1       28    13.99      13.3
P-1       28    13.99      13.3
P-1       28    14.15      14.4
P-1       28    14.16      14.4
P1        56    13.91      14.6
Cm        56    13.78      15.1
C2/m      28    13.66      15.2
P-1       28    14.95      15.3
P1        56    13.82      16.8
P1        56    13.83      16.8

The lowest of them:
P-1; a 6.659, b 6.706, c 9.326, α 104.2, β 108.5, γ 93.1
Dy 2i 0.831 0.412 0.754
Dy 2i 0.839 0.768 0.519
Au 2i 0.592 0.766 0.058
Au 2i 0.522 0.090 0.229
Au 2i 0.200 0.934 0.979
F 2i 0.175 0.956 0.593
F 2i 0.977 0.278 0.248
F 2i 0.818 0.428 0.510
F 2i 0.373 0.331 0.330
F 2i 0.013 0.686 0.014
F 2i 0.147 0.354 0.726
F 2i 0.501 0.749 0.385
F 2i 0.381 0.528 0.092
F 2i 0.828 0.063 0.693
Dy has 8 or 9 F at 2.18–2.54 Å; Au has 2 or 3 F at 2.12–2.54 Å; Au–Au contacts of 2.52–2.55 Å.

The lowest states of the two searches for DyAuF4, in the potential:
group  atoms  Å³/atom  meV/atom
P21/m     12    13.74       0.0
C2/c      24    13.56       6.9
C2/c      24    13.60      11.1
C2/m      12    13.00      12.3
P-1       24    15.27      13.6
P1        48    13.62      15.0
P-1       24    14.50      15.6
P1        48    14.27      16.4
Cc        24    13.86      16.5
P1        24    15.13      17.2
P1        48    13.24      17.3
P1        36    14.69      18.4

The lowest of them:
P21/m; a 5.893, b 3.444, c 8.530, α 90.0, β 107.7, γ 90.0
Dy 2e 0.702 0.250 0.885
Au 2e 0.159 0.750 0.554
F 2e 0.438 0.750 0.887
F 2e 0.110 0.250 0.939
F 2e 0.398 0.250 0.635
F 2e 0.770 0.750 0.742
Dy has 9 F at 2.22–2.34 Å; Au has 2 F at 2.20 Å; Au–Au contacts of 2.50 Å.

The lowest states of the two searches for Dy5Au6F21, in the potential:
group  atoms  Å³/atom  meV/atom
P1        64    14.75       0.0
P1        64    14.65       0.1
P1        64    15.09       2.1
P1        64    14.55       2.1
P1        64    14.89       2.2
P1        64    15.12       2.2
P1        32    14.91       3.3
P1        64    14.29       3.6
P1        32    15.45       5.3
P1        32    15.17       5.5
C2        32    14.70       6.3
P1        64    14.52       6.3

The lowest of them:
P1; a 9.599, b 10.351, c 11.420, α 108.0, β 99.5, γ 112.5
Dy 0.141 0.102 0.347
Dy 0.150 0.185 0.692
Dy 0.689 0.804 0.350
Dy 0.808 0.865 0.703
Dy 0.381 0.841 0.043
Dy 0.972 0.370 0.952
Dy 0.527 0.153 0.909
Dy 0.905 0.714 0.049
Dy 0.113 0.098 0.012
Dy 0.453 0.507 0.011
Au 0.838 0.220 0.349
Au 0.634 0.165 0.594
Au 0.366 0.772 0.587
Au 0.239 0.561 0.299
Au 0.839 0.434 0.568
Au 0.071 0.535 0.465
Au 0.354 0.511 0.500
Au 0.167 0.783 0.408
Au 0.768 0.431 0.324
Au 0.500 0.538 0.728
Au 0.085 0.718 0.715
Au 0.565 0.151 0.370
F 0.218 0.292 0.934
F 0.330 0.020 0.346
F 0.703 0.199 0.793
F 0.523 0.857 0.229
F 0.028 0.841 0.271
F 0.589 0.857 0.732
F 0.157 0.837 0.062
F 0.401 0.253 0.808
F 0.314 0.448 0.788
F 0.975 0.972 0.125
F 0.901 0.097 0.887
F 0.711 0.708 0.149
F 0.461 0.581 0.219
F 0.894 0.985 0.574
F 0.259 0.182 0.207
F 0.996 0.286 0.756
F 0.926 0.537 0.889
F 0.536 0.970 0.957
F 0.922 0.844 0.889
F 0.780 0.638 0.333
F 0.237 0.696 0.833
F 0.987 0.569 0.119
F 0.376 0.310 0.457
F 0.118 0.254 0.532
F 0.498 0.094 0.176
F 0.934 0.745 0.598
F 0.645 0.362 0.672
F 0.041 0.248 0.296
F 0.180 0.036 0.522
F 0.870 0.009 0.342
F 0.691 0.623 0.677
F 0.638 0.726 0.501
F 0.301 0.040 0.958
F 0.245 0.575 0.024
F 0.509 0.715 0.977
F 0.101 0.328 0.106
F 0.777 0.282 0.032
F 0.654 0.539 0.922
F 0.535 0.354 0.062
F 0.079 0.015 0.782
F 0.611 0.961 0.504
F 0.388 0.988 0.707
Dy has 7 to 9 F at 2.13–2.58 Å; Au has 1 to 3 F at 1.91–3.39 Å; Au–Au contacts of 2.47–2.53 Å.

The lowest states of the two searches for DyAu2F5, in the potential:
group  atoms  Å³/atom  meV/atom
P1        64    14.46       0.0
P1        64    14.19       0.2
P1        64    14.46       0.4
P1        64    14.50       3.1
P1        64    14.43       3.5
P1        64    14.60       4.1
C2/m      16    14.08      36.3
P-1       32    15.02      39.9
P1        32    14.40      40.1
C2/m      32    14.43      42.7
P-1       16    14.45      43.1
P2/m      64    14.15      46.2

The lowest of them:
P1; a 6.724, b 8.505, c 16.427, α 80.1, β 88.7, γ 89.8
Dy 0.205 0.666 0.848
Dy 0.715 0.166 0.159
Dy 0.192 0.278 0.050
Dy 0.697 0.901 0.948
Dy 0.205 0.166 0.848
Dy 0.715 0.666 0.159
Dy 0.193 0.778 0.050
Dy 0.697 0.401 0.948
Au 0.289 0.966 0.248
Au 0.710 0.710 0.731
Au 0.211 0.984 0.645
Au 0.759 0.782 0.498
Au 0.727 0.064 0.392
Au 0.467 0.003 0.515
Au 0.186 0.767 0.539
Au 0.986 0.048 0.512
Au 0.289 0.467 0.248
Au 0.712 0.210 0.731
Au 0.210 0.482 0.645
Au 0.690 0.282 0.496
Au 0.726 0.567 0.392
Au 0.468 0.546 0.516
Au 0.262 0.267 0.538
Au 0.983 0.504 0.513
F 0.163 0.315 0.192
F 0.506 0.573 0.869
F 0.504 0.345 0.070
F 0.693 0.128 0.011
F 0.015 0.799 0.933
F 0.207 0.544 0.991
F 0.011 0.093 0.126
F 0.903 0.570 0.872
F 0.705 0.856 0.808
F 0.386 0.083 0.141
F 0.204 0.862 0.354
F 0.716 0.063 0.655
F 0.868 0.123 0.276
F 0.999 0.716 0.727
F 0.422 0.716 0.725
F 0.452 0.117 0.292
F 0.384 0.803 0.932
F 0.878 0.358 0.066
F 0.209 0.936 0.787
F 0.678 0.899 0.204
F 0.162 0.815 0.192
F 0.507 0.073 0.870
F 0.504 0.845 0.071
F 0.692 0.628 0.011
F 0.015 0.299 0.933
F 0.207 0.044 0.992
F 0.011 0.593 0.126
F 0.903 0.070 0.871
F 0.708 0.355 0.808
F 0.386 0.583 0.141
F 0.204 0.363 0.354
F 0.717 0.561 0.656
F 0.868 0.621 0.276
F 0.001 0.216 0.726
F 0.424 0.217 0.726
F 0.451 0.619 0.292
F 0.384 0.303 0.932
F 0.878 0.858 0.066
F 0.208 0.436 0.787
F 0.677 0.399 0.204
Dy has 8 or 9 F at 2.16–2.51 Å; Au has 1 to 4 F at 1.89–3.47 Å.

The lowest states of the two searches for Dy3Au5F14, in the potential:
group  atoms  Å³/atom  meV/atom
P1        44    14.46       0.0
P1        44    14.40       0.1
P1        44    14.05       1.0
P1        44    14.45       2.9
P1        44    14.28       3.7
P1        44    14.23       5.1
P1        44    13.93       5.6
P1        44    14.40       6.4
P1        44    14.01       6.5
P1        44    14.01       7.2
P1        44    13.83       7.6
P1        44    14.06       7.7

The lowest of them:
P1; a 6.975, b 8.009, c 12.316, α 82.7, β 75.3, γ 73.3
Dy 0.378 0.571 0.613
Dy 0.095 0.235 0.195
Dy 0.946 0.937 0.520
Dy 0.363 0.050 0.619
Dy 0.058 0.789 0.204
Dy 0.963 0.442 0.510
Au 0.433 0.284 0.910
Au 0.702 0.965 0.856
Au 0.529 0.449 0.311
Au 0.937 0.631 0.891
Au 0.997 0.059 0.917
Au 0.799 0.282 0.788
Au 0.653 0.109 0.061
Au 0.510 0.716 0.868
Au 0.675 0.436 0.988
Au 0.614 0.759 0.053
F 0.224 0.188 0.482
F 0.029 0.650 0.606
F 0.120 0.822 0.012
F 0.752 0.795 0.190
F 0.399 0.777 0.710
F 0.840 0.215 0.542
F 0.892 0.074 0.165
F 0.287 0.073 0.812
F 0.294 0.825 0.512
F 0.670 0.237 0.371
F 0.756 0.417 0.182
F 0.054 0.985 0.671
F 0.679 0.957 0.679
F 0.414 0.212 0.199
F 0.988 0.706 0.395
F 0.070 0.315 0.672
F 0.130 0.283 0.010
F 0.137 0.520 0.151
F 0.651 0.562 0.478
F 0.645 0.948 0.491
F 0.284 0.962 0.135
F 0.246 0.514 0.802
F 0.313 0.485 0.448
F 0.383 0.664 0.243
F 0.000 0.383 0.341
F 0.447 0.291 0.628
F 0.682 0.490 0.674
F 0.055 0.009 0.334
Dy has 8 or 9 F at 2.13–2.58 Å; Au has 1 to 4 F at 1.87–2.64 Å; Au–Au contacts of 2.56–2.57 Å.
